# Tests for magnetic moments: ThMn3Re2

ThMn3Re2 is treated as an alloy, with no charges.

Our DFT code, spin-polarised r²SCAN, polymorph F3 (state F3-3), seeded moments: parallel (some lines and columns)
Crystal: 36 atoms, lattice volume = 576.442 Å³
Starting moments: Σ|m| = 64.1 μB on 25 of 36 sites
SCF iter   1: F=-279785.427683 eV  dr2=5.55e2  M=45.259 μB ∫|m|=48.695 μB
SCF iter   2: F=-280182.703225 eV  dr2=1.34e2  M=41.563 μB ∫|m|=46.937 μB
SCF iter  13: F=-280303.076644 eV  dr2=1.60e-1  M=21.195 μB ∫|m|=39.436 μB
SCF iter  25: F=-280303.965488 eV  dr2=2.25e-7  M=11.285 μB ∫|m|=43.329 μB
SCF converged after 25 iterations
Magnetization: 11.2855 μB (266.6427 up, 255.3573 down)
Absolute magnetization: 43.4416 μB (∫|ρ↑−ρ↓|, with the PAW one-centre terms)
E sigma→0 (E₀):  -280303.877755 eV
